# More states and competing phases in DFT: Rb3Er2Cl3O12

DFT here is VASP in r²SCAN+rVV10.

ErClO, as DFT relaxed it:
R-3m; a 3.726, b 3.726, c 27.842, α 90.0, β 90.0, γ 120.0
Er 6c 0.000 0.000 0.717
Cl 6c 0.000 0.000 0.888
O 6c 0.667 0.333 0.970
Er has 16 neighbours at 2.23–3.73 Å; Cl has 3 neighbours at 2.76 Å; O has 4 neighbours at 2.23–2.24 Å.

The relaxation of ErClO on the coarser k-mesh, printed by the script:
step   energy/eV  volume/Å³  force/(eV/Å)  pressure/GPa  cycles
   1  -111.56793    116.011        0.1074        -1.892       9
   2  -111.58025    113.697        0.1072        -1.416      10
   3   -111.5878     110.41         0.019         0.203      10
   4   -111.5888    111.554        0.0083         0.109      11

VASP's OSZICAR for ErClO, on the final 7×7×3 k-mesh:
       N       E                     dE             d eps       ncg     rms          rms(c)
DAV:   1    -0.111585138811E+03   -0.11159E+03   -0.13317E+00  6576   0.148E+01    0.264E+00
DAV:   2    -0.111588542894E+03   -0.34041E-02   -0.41934E-02  5008   0.139E+00    0.162E+00
DAV:   3    -0.111589094795E+03   -0.55190E-03   -0.84469E-03  6824   0.943E-01    0.171E-01
DAV:   4    -0.111589130773E+03   -0.35978E-04   -0.10287E-03  6800   0.249E-01    0.103E-01
DAV:   5    -0.111589119737E+03    0.11036E-04   -0.79536E-05  6280   0.792E-02    0.367E-02
DAV:   6    -0.111589119549E+03    0.18783E-06   -0.20938E-05  6544   0.324E-02    0.165E-02
DAV:   7    -0.111589120822E+03   -0.12723E-05   -0.16672E-06  3432   0.192E-02
   1 F= -.11158912E+03 E0= -.11158912E+03  d E =-.375111E-15

O, as DFT relaxed it:
C2/m; a 5.628, b 3.272, c 4.215, α 90.0, β 121.6, γ 90.0
O 4i 0.521 0.500 0.156
O–O contacts of 1.21 Å.

The relaxation of O on the coarser k-mesh, printed by the script:
step  energy/eV  volume/Å³  force/(eV/Å)  pressure/GPa  cycles
   1    -11.602     37.096        1.6861          -3.3      19
   2   -11.6032     36.359        1.6812        -3.323      12
   3   -11.6108     32.084        1.4125         -2.62      13
   4  -11.61164     31.813        1.3278         3.004      12
   5  -11.62405     36.474        0.3525        -0.935      14
   6  -11.62739     34.811        0.1658        -0.515      12
   7  -11.62689     31.366        0.0635          0.44      13
   8  -11.63092     33.064        0.2554        -0.515      13
   9  -11.63252     32.194          0.31        -0.506      11
  10  -11.63317      32.34        0.2846         0.635      12
  11  -11.63546     32.888        0.1296        -0.302      12
  12  -11.63578     32.996        0.1049        -0.259      11
  13  -11.63597     33.188        0.0408        -0.013      12
  14  -11.63599     33.132        0.0681        -0.212      12
  15  -11.63602     33.067        0.0033        -0.077      12

VASP's OSZICAR for O, on the final 13×12×9 k-mesh:
       N       E                     dE             d eps       ncg     rms          rms(c)
DAV:   1     0.924235187546E+02    0.92424E+02   -0.59968E+03 53452   0.733E+02
DAV:   2    -0.907791549631E+01   -0.10150E+03   -0.86574E+02 66642   0.289E+02
DAV:   3    -0.157691580353E+02   -0.66912E+01   -0.65895E+01 77135   0.691E+01
DAV:   4    -0.158821616989E+02   -0.11300E+00   -0.11291E+00 70098   0.115E+01
DAV:   5    -0.158847937027E+02   -0.26320E-02   -0.26316E-02 74327   0.192E+00
DAV:   6    -0.158848735420E+02   -0.79839E-04   -0.79832E-04 71868   0.349E-01    0.607E+00
DAV:   7    -0.115517171239E+02    0.43332E+01   -0.76151E-01 62070   0.124E+01    0.411E+00
DAV:   8    -0.116418191329E+02   -0.90102E-01   -0.29687E-01 72993   0.553E+00    0.193E+00
DAV:   9    -0.116138669820E+02    0.27952E-01   -0.87754E-02 82262   0.281E+00    0.983E-01
DAV:  10    -0.116348087841E+02   -0.20942E-01   -0.29323E-02 63256   0.196E+00    0.320E-01
DAV:  11    -0.116356508221E+02   -0.84204E-03   -0.21245E-03 70067   0.524E-01    0.127E-01
DAV:  12    -0.116357506184E+02   -0.99796E-04   -0.32597E-04 62289   0.226E-01    0.687E-02
DAV:  13    -0.116358714025E+02   -0.12078E-03   -0.10593E-04 60684   0.107E-01    0.123E-02
DAV:  14    -0.116358758479E+02   -0.44454E-05   -0.63748E-06 76452   0.201E-02    0.783E-03
DAV:  15    -0.116358775286E+02   -0.16807E-05   -0.58867E-06 61994   0.245E-02    0.395E-03
DAV:  16    -0.116358774535E+02    0.75158E-07   -0.82432E-07 63200   0.829E-03
   1 F= -.11635877E+02 E0= -.11635877E+02  d E =-.857000E-19  mag=     2.0000

RbClO4, as DFT relaxed it:
Pnma; a 9.138, b 5.678, c 7.360, α 90.0, β 90.0, γ 90.0
Rb 4c 0.681 0.250 0.839
Cl 4c 0.571 0.250 0.310
O 8d 0.418 0.542 0.804
O 4c 0.932 0.250 0.096
O 4c 0.191 0.250 0.061
Rb has 12 O at 2.93–3.51 Å; Cl has 4 O at 1.44–1.45 Å.

The relaxation of RbClO4 on the coarser k-mesh, printed by the script:
step   energy/eV  volume/Å³  force/(eV/Å)  pressure/GPa  cycles
   1  -197.20076    406.468        0.2087        -1.284      14
   2  -197.24735    398.392         0.197        -0.925      12
   3  -197.29545    381.856        0.0185         0.014      14

VASP's OSZICAR for RbClO4, on the final 4×3×3 k-mesh:
       N       E                     dE             d eps       ncg     rms          rms(c)
DAV:   1    -0.197340376568E+03   -0.19734E+03   -0.36707E+00  3784   0.163E+01    0.261E+00
DAV:   2    -0.197299480627E+03    0.40896E-01   -0.42144E-01  3936   0.326E+00    0.405E+00
DAV:   3    -0.197305153799E+03   -0.56732E-02   -0.44158E-02  4928   0.864E-01    0.252E+00
DAV:   4    -0.197303943343E+03    0.12105E-02   -0.11859E-02  4232   0.435E-01    0.244E+00
DAV:   5    -0.197305726600E+03   -0.17833E-02   -0.88915E-03  4064   0.357E-01    0.272E+00
DAV:   6    -0.197305047071E+03    0.67953E-03   -0.16682E-03  3976   0.215E-01    0.238E+00
DAV:   7    -0.197305223604E+03   -0.17653E-03   -0.26479E-04  4480   0.800E-02    0.213E+00
DAV:   8    -0.197305175908E+03    0.47696E-04   -0.46536E-05  3648   0.320E-02    0.191E+00
DAV:   9    -0.197305117772E+03    0.58136E-04   -0.69204E-05  3640   0.338E-02    0.122E+00
DAV:  10    -0.197305102384E+03    0.15388E-04   -0.14011E-05  2136   0.183E-02    0.113E+00
DAV:  11    -0.197305064520E+03    0.37864E-04   -0.86549E-05  3992   0.371E-02    0.597E-01
DAV:  12    -0.197305059388E+03    0.51318E-05   -0.32283E-05  2824   0.240E-02
   1 F= -.19730506E+03 E0= -.19730506E+03  d E =-.146467E-29
